# A pull to the peak of the stress for S57: K12Mg4Zn3Sn5F36

Its self-consistent runs, the preliminary ones and those for corrections included. Energies and band edges depend on the cutoff and k-points, and different programs and functionals share no zero. A gap that is reported also takes in k-points off these meshes
| Program | Functional | Cutoff (eV) | Cell | Å³/atom | k-points | Energy (eV) | Band edges on its mesh (eV) | Pressure (GPa) | Largest force (eV/Å) |
| --- | --- | --- | --- | --- | --- | --- | --- | --- | --- |
| Our DFT code | r2scan+rvv10 | 500 | K12Mg4Zn3Sn5F36 | 14.534 | 7 | −95576.10667 | 4.8780 8.9600 | 0.008 | 0.0085 |
| Our DFT code | r2scan+rvv10 | 500 | K12Mg4Zn3Sn5F36 | 14.534 | 31 | −95576.10666 | 4.8799 8.9153 | 0.008 | 0.0085 |
| Our DFT code | r2scan+rvv10 | 500 | K12Mg4Zn3Sn5F36 | 14.597 | 13 | −95576.08832 | 4.8032 8.8723 | −0.140 | 0.0013 |
| Our DFT code | r2scan+rvv10 | 500 | K12Mg4Zn3Sn5F36 | 14.743 | 13 | −95576.07030 | 4.6823 8.7502 | −0.580 | 0.0018 |
| Our DFT code | r2scan+rvv10 | 500 | K12Mg4Zn3Sn5F36 | 14.743 | 13 | −95576.06781 | 4.6767 8.7477 | −0.604 | 0.0014 |
| Our DFT code | r2scan+rvv10 | 500 | K12Mg4Zn3Sn5F36 | 14.596 | 13 | −95576.07229 | 4.8154 8.8841 | −0.066 | 0.0020 |
| Our DFT code | r2scan+rvv10 | 500 | K12Mg4Zn3Sn5F36 | 14.596 | 13 | −95576.07446 | 4.8077 8.8713 | −0.141 | 0.0019 |
| Our DFT code | r2scan+rvv10 | 500 | K12Mg4Zn3Sn5F36 | 14.596 | 13 | −95576.07235 | 4.7811 8.8778 | −0.149 | 0.0007 |
| Our DFT code | r2scan+rvv10 | 500 | K12Mg4Zn3Sn5F36 | 14.622 | 13 | −95576.08898 | 4.7848 8.8510 | −0.215 | 0.0017 |
| Our DFT code | r2scan+rvv10 | 500 | K12Mg4Zn3Sn5F36 | 14.878 | 13 | −95575.85553 | 4.5389 8.6737 | −0.654 | 0.0023 |
| Our DFT code | r2scan+rvv10 | 500 | K12Mg4Zn3Sn5F36 | 14.897 | 13 | −95575.85613 | 4.5207 8.6583 | −0.710 | 0.0007 |
| Our DFT code | r2scan+rvv10 | 500 | K12Mg4Zn3Sn5F36 | 15.252 | 13 | −95575.29179 | 4.2153 8.3983 | −0.773 | 0.0013 |
| Our DFT code | r2scan+rvv10 | 500 | K12Mg4Zn3Sn5F36 | 15.319 | 13 | −95575.30090 | 4.1613 8.3513 | −0.907 | 0.0012 |
| Our DFT code | r2scan+rvv10 | 500 | K12Mg4Zn3Sn5F36 | 15.330 | 13 | −95575.30181 | 4.1505 8.3434 | −0.923 | 0.0012 |
| Our DFT code | r2scan+rvv10 | 500 | K12Mg4Zn3Sn5F36 | 15.753 | 13 | −95574.76646 | 3.8274 8.0225 | −0.608 | 0.0008 |
| Our DFT code | r2scan+rvv10 | 500 | K12Mg4Zn3Sn5F36 | 15.816 | 13 | −95574.77541 | 3.7821 7.9829 | −0.717 | 0.0014 |
| Our DFT code | r2scan+rvv10 | 500 | K12Mg4Zn3Sn5F36 | 15.834 | 13 | −95574.77654 | 3.7706 7.9732 | −0.740 | 0.0007 |
| Our DFT code | r2scan+rvv10 | 500 | K12Mg4Zn3Sn5F36 | 15.115 | 13 | −95575.59484 | 4.3279 8.5039 | −0.925 | 0.0011 |
| Our DFT code | r2scan+rvv10 | 500 | K12Mg4Zn3Sn5F36 | 15.102 | 13 | −95575.59516 | 4.3384 8.5141 | −0.894 | 0.0012 |
| Our DFT code | r2scan+rvv10 | 500 | K12Mg4Zn3Sn5F36 | 15.583 | 13 | −95575.02350 | 3.9534 8.1543 | −0.843 | 0.0009 |
| Our DFT code | r2scan+rvv10 | 500 | K12Mg4Zn3Sn5F36 | 15.457 | 13 | −95575.15883 | 4.0507 8.2478 | −0.892 | 0.0006 |
